# Tests for magnetic moments: K2Na2Ca10Ag3HgCl28

The nominal charges in K2Na2Ca10Ag3HgCl28 are K +1, Na +1, Ca +2, Ag +1, Hg +1 and Cl -1.

Our DFT code, spin-polarised r²SCAN, polymorph F2 (state F2-1), seeded moments: parallel (some lines and columns)
Crystal: 46 atoms, lattice volume = 1219.260 Å³
Starting moments: Σ|m| = 46 μB on 46 of 46 sites
SCF iter   1: F=-91328.675611 eV  dr2=5.97e1  M=1.000 μB ∫|m|=4.829 μB
SCF iter   2: F=-91350.729107 eV  dr2=2.05e1  M=0.891 μB ∫|m|=3.616 μB
SCF iter  10: F=-91360.233442 eV  dr2=1.55e-4  M=0.000 μB ∫|m|=0.066 μB
SCF iter  18: F=-91360.233578 eV  dr2=4.01e-10  M=0.000 μB ∫|m|=0.000 μB
SCF converged after 18 iterations
Magnetization: 0.0000 μB (204.5000 up, 204.5000 down)
Absolute magnetization: 0.0000 μB (∫|ρ↑−ρ↓|, with the PAW one-centre terms)
E sigma→0 (E₀):  -91360.233578 eV

Our DFT code, spin-polarised r²SCAN, polymorph F2 (state F2-1), seeded moments: opposed 1 (some lines and columns)
Crystal: 46 atoms, lattice volume = 1219.260 Å³
Starting moments: Σ|m| = 46 μB on 46 of 46 sites
SCF iter   1: F=-91327.756015 eV  dr2=6.01e1  M=-0.141 μB ∫|m|=5.748 μB
SCF iter   2: F=-91350.445284 eV  dr2=2.06e1  M=-0.000 μB ∫|m|=3.999 μB
SCF iter  10: F=-91360.233372 eV  dr2=8.94e-5  M=-0.000 μB ∫|m|=0.084 μB
SCF iter  18: F=-91360.233578 eV  dr2=2.07e-10  M=0.000 μB ∫|m|=0.000 μB
SCF converged after 18 iterations
Magnetization: 0.0000 μB (204.5000 up, 204.5000 down)
Absolute magnetization: 0.0000 μB (∫|ρ↑−ρ↓|, with the PAW one-centre terms)
E sigma→0 (E₀):  -91360.233578 eV

Our DFT code, spin-polarised r²SCAN, polymorph F2 (state F2-1), seeded moments: opposed 2 (some lines and columns)
Crystal: 46 atoms, lattice volume = 1219.260 Å³
Starting moments: Σ|m| = 46 μB on 46 of 46 sites
SCF iter   1: F=-91327.941523 eV  dr2=6.00e1  M=-0.235 μB ∫|m|=5.475 μB
SCF iter   2: F=-91349.285836 eV  dr2=2.28e1  M=-0.017 μB ∫|m|=3.880 μB
SCF iter  10: F=-91360.233269 eV  dr2=9.16e-5  M=0.000 μB ∫|m|=0.104 μB
SCF iter  18: F=-91360.233578 eV  dr2=1.23e-10  M=0.000 μB ∫|m|=0.000 μB
SCF converged after 18 iterations
Magnetization: 0.0000 μB (204.5000 up, 204.5000 down)
Absolute magnetization: 0.0000 μB (∫|ρ↑−ρ↓|, with the PAW one-centre terms)
E sigma→0 (E₀):  -91360.233578 eV

Fixed total moments in r²SCAN, polymorph F2 (state F2-1)
M (μB a cell)  E (eV)        above M = 0 (meV a cell)
1.15           -91359.77393  459.65
2.3            -91357.40004  2833.54
4.6            -91351.99752  8236.06
9.2            -91338.98878  21244.80
18.4           -91307.63174  52601.84

Our DFT code, spin-polarised r²SCAN, polymorph F3-1, a start without moments: parallel (some lines and columns)
Crystal: 46 atoms, lattice volume = 1204.682 Å³
SCF iter   1: F=-91330.009668 eV  dr2=5.87e1  M=0.000 μB ∫|m|=0.000 μB
SCF iter   2: F=-91351.033184 eV  dr2=2.09e1  M=0.000 μB ∫|m|=0.000 μB
SCF iter   6: F=-91360.261001 eV  dr2=4.04e-3  M=0.000 μB ∫|m|=0.000 μB
SCF iter  10: F=-91360.262590 eV  dr2=1.86e-6  M=0.000 μB ∫|m|=0.000 μB
SCF converged after 10 iterations
Magnetization: 0.0000 μB (204.5000 up, 204.5000 down)
Absolute magnetization: 0.0000 μB (∫|ρ↑−ρ↓|)
E sigma→0 (E₀):  -91360.262590 eV

Our DFT code, spin-polarised r²SCAN, polymorph F3-1, a start without moments: opposed 1 (some lines and columns)
Crystal: 92 atoms, lattice volume = 2409.365 Å³
SCF iter   1: F=-182660.458860 eV  dr2=1.17e2  M=0.000 μB ∫|m|=0.000 μB
SCF iter   2: F=-182701.994561 eV  dr2=4.18e1  M=0.000 μB ∫|m|=0.000 μB
SCF iter   6: F=-182720.521950 eV  dr2=7.43e-3  M=0.000 μB ∫|m|=0.000 μB
SCF iter  10: F=-182720.525181 eV  dr2=2.69e-6  M=0.000 μB ∫|m|=0.000 μB
SCF converged after 10 iterations
Magnetization: 0.0000 μB (409.0000 up, 409.0000 down)
Absolute magnetization: 0.0000 μB (∫|ρ↑−ρ↓|)
E sigma→0 (E₀):  -182720.525181 eV

Our DFT code, spin-polarised r²SCAN, polymorph F3-1, a start without moments: opposed 2 (some lines and columns)
Crystal: 92 atoms, lattice volume = 2409.365 Å³
SCF iter   1: F=-182660.458860 eV  dr2=1.17e2  M=0.000 μB ∫|m|=0.000 μB
SCF iter   2: F=-182701.994561 eV  dr2=4.18e1  M=0.000 μB ∫|m|=0.000 μB
SCF iter   6: F=-182720.521950 eV  dr2=7.43e-3  M=0.000 μB ∫|m|=0.000 μB
SCF iter  10: F=-182720.525181 eV  dr2=2.69e-6  M=0.000 μB ∫|m|=0.000 μB
SCF converged after 10 iterations
Magnetization: 0.0000 μB (409.0000 up, 409.0000 down)
Absolute magnetization: 0.0000 μB (∫|ρ↑−ρ↓|)
E sigma→0 (E₀):  -182720.525181 eV

Fixed total moments in r²SCAN, polymorph F3-1
M (μB a cell)  E (eV)        above M = 0 (meV a cell)
1.15           -91359.84608  416.51
2.3            -91357.30979  2952.80
4.6            -91351.77001  8492.58
9.2            -91338.78008  21482.51
18.4           -91307.63548  52627.11

Our DFT code, spin-polarised r²SCAN, polymorph F1-6, seeded moments: parallel (some lines and columns)
Crystal: 46 atoms, lattice volume = 1195.802 Å³
Starting moments: Σ|m| = 0.28 μB on 1 of 46 sites
SCF iter   1: F=-91322.631251 eV  dr2=6.88e1  M=0.328 μB ∫|m|=0.328 μB
SCF iter   2: F=-91346.524340 eV  dr2=2.78e1  M=0.581 μB ∫|m|=0.585 μB
SCF iter   9: F=-91360.078484 eV  dr2=4.97e-3  M=1.000 μB ∫|m|=1.113 μB
SCF iter  16: F=-91360.079369 eV  dr2=3.01e-7  M=1.000 μB ∫|m|=1.113 μB
SCF converged after 16 iterations
Magnetization: 1.0000 μB (205.0000 up, 204.0000 down)
Absolute magnetization: 1.1138 μB (∫|ρ↑−ρ↓|, with the PAW one-centre terms)
E sigma→0 (E₀):  -91360.079369 eV

Our DFT code, spin-polarised r²SCAN, polymorph F2-10, seeded moments: parallel (some lines and columns)
Crystal: 46 atoms, lattice volume = 1217.829 Å³
Starting moments: Σ|m| = 46 μB on 46 of 46 sites
SCF iter   1: F=-91328.792277 eV  dr2=5.94e1  M=1.000 μB ∫|m|=4.835 μB
SCF iter   2: F=-91350.677448 eV  dr2=2.05e1  M=0.904 μB ∫|m|=3.631 μB
SCF iter  10: F=-91360.165277 eV  dr2=2.38e-4  M=0.000 μB ∫|m|=0.107 μB
SCF iter  18: F=-91360.165582 eV  dr2=9.67e-10  M=-0.000 μB ∫|m|=0.000 μB
SCF converged after 18 iterations
Magnetization: -0.0000 μB (204.5000 up, 204.5000 down)
Absolute magnetization: 0.0000 μB (∫|ρ↑−ρ↓|, with the PAW one-centre terms)
E sigma→0 (E₀):  -91360.165582 eV

Our DFT code, spin-polarised r²SCAN, polymorph F2-10, seeded moments: opposed 1 (some lines and columns)
Crystal: 46 atoms, lattice volume = 1217.829 Å³
Starting moments: Σ|m| = 46 μB on 46 of 46 sites
SCF iter   1: F=-91329.014550 eV  dr2=5.87e1  M=0.003 μB ∫|m|=5.551 μB
SCF iter   2: F=-91350.236889 eV  dr2=2.08e1  M=0.000 μB ∫|m|=3.995 μB
SCF iter  10: F=-91360.165182 eV  dr2=1.00e-4  M=-0.000 μB ∫|m|=0.119 μB
SCF iter  18: F=-91360.165582 eV  dr2=2.24e-10  M=-0.000 μB ∫|m|=0.000 μB
SCF converged after 18 iterations
Magnetization: -0.0000 μB (204.5000 up, 204.5000 down)
Absolute magnetization: 0.0001 μB (∫|ρ↑−ρ↓|, with the PAW one-centre terms)
E sigma→0 (E₀):  -91360.165582 eV

Our DFT code, spin-polarised r²SCAN, polymorph F2-10, seeded moments: opposed 2 (some lines and columns)
Crystal: 46 atoms, lattice volume = 1217.829 Å³
Starting moments: Σ|m| = 46 μB on 46 of 46 sites
SCF iter   1: F=-91327.926200 eV  dr2=5.98e1  M=0.214 μB ∫|m|=5.318 μB
SCF iter   2: F=-91349.477587 eV  dr2=2.24e1  M=0.016 μB ∫|m|=3.761 μB
SCF iter  10: F=-91360.165286 eV  dr2=8.36e-5  M=0.000 μB ∫|m|=0.102 μB
SCF iter  18: F=-91360.165582 eV  dr2=1.58e-10  M=0.000 μB ∫|m|=0.000 μB
SCF converged after 18 iterations
Magnetization: 0.0000 μB (204.5000 up, 204.5000 down)
Absolute magnetization: 0.0000 μB (∫|ρ↑−ρ↓|, with the PAW one-centre terms)
E sigma→0 (E₀):  -91360.165582 eV

Fixed total moments in r²SCAN, polymorph F2-10
M (μB a cell)  E (eV)        above M = 0 (meV a cell)
1.15           -91359.76404  401.54
2.3            -91357.57972  2585.86
4.6            -91352.15529  8010.29
9.2            -91338.82339  21342.19
18.4           -91307.56307  52602.51

Our DFT code, spin-polarised r²SCAN, polymorph F3 (state F3-18), seeded moments: parallel (some lines and columns)
Crystal: 46 atoms, lattice volume = 1209.481 Å³
Starting moments: Σ|m| = 0.23 μB on 1 of 46 sites
SCF iter   1: F=-91329.932839 eV  dr2=5.88e1  M=0.058 μB ∫|m|=0.133 μB
SCF iter   2: F=-91350.452905 eV  dr2=2.14e1  M=0.019 μB ∫|m|=0.027 μB
SCF iter   8: F=-91360.032828 eV  dr2=2.74e-3  M=0.001 μB ∫|m|=0.003 μB
SCF iter  15: F=-91360.032911 eV  dr2=3.13e-8  M=-0.000 μB ∫|m|=0.000 μB
SCF converged after 15 iterations
Magnetization: -0.0000 μB (204.5000 up, 204.5000 down)
Absolute magnetization: 0.0000 μB (∫|ρ↑−ρ↓|, with the PAW one-centre terms)
E sigma→0 (E₀):  -91360.032713 eV

Our DFT code, spin-polarised r²SCAN, polymorph F3 (state F3-18), seeded moments: opposed 1 (some lines and columns)
Crystal: 92 atoms, lattice volume = 2418.962 Å³
Starting moments: Σ|m| = 0.46 μB on 2 of 92 sites
SCF iter   1: F=-182658.175767 eV  dr2=1.19e2  M=0.000 μB ∫|m|=0.099 μB
SCF iter   2: F=-182701.116750 eV  dr2=4.24e1  M=0.000 μB ∫|m|=0.034 μB
SCF iter   9: F=-182720.066011 eV  dr2=1.37e-3  M=0.000 μB ∫|m|=0.001 μB
SCF iter  17: F=-182720.065822 eV  dr2=5.88e-9  M=0.000 μB ∫|m|=0.000 μB
SCF converged after 17 iterations
Magnetization: 0.0000 μB (409.0000 up, 409.0000 down)
Absolute magnetization: 0.0000 μB (∫|ρ↑−ρ↓|, with the PAW one-centre terms)
E sigma→0 (E₀):  -182720.065426 eV

Our DFT code, spin-polarised r²SCAN, polymorph F3 (state F3-18), seeded moments: opposed 2 (some lines and columns)
Crystal: 92 atoms, lattice volume = 2418.962 Å³
Starting moments: Σ|m| = 0.46 μB on 2 of 92 sites
SCF iter   1: F=-182658.175780 eV  dr2=1.19e2  M=0.000 μB ∫|m|=0.099 μB
SCF iter   2: F=-182701.116655 eV  dr2=4.24e1  M=0.000 μB ∫|m|=0.034 μB
SCF iter   9: F=-182720.066034 eV  dr2=1.37e-3  M=0.000 μB ∫|m|=0.001 μB
SCF iter  17: F=-182720.065822 eV  dr2=5.88e-9  M=0.000 μB ∫|m|=0.000 μB
SCF converged after 17 iterations
Magnetization: 0.0000 μB (409.0000 up, 409.0000 down)
Absolute magnetization: 0.0000 μB (∫|ρ↑−ρ↓|, with the PAW one-centre terms)
E sigma→0 (E₀):  -182720.065426 eV

Fixed total moments in r²SCAN, polymorph F3 (state F3-18)
M (μB a cell)  E (eV)        above M = 0 (meV a cell)
1.15           -91359.73267  300.05
2.3            -91357.3118   2720.91
4.6            -91352.08814  7944.57
9.2            -91339.17685  20855.86
18.4           -91308.04922  51983.49

Our DFT code, spin-polarised r²SCAN, polymorph S15, seeded moments: parallel (some lines and columns)
Crystal: 46 atoms, lattice volume = 1208.790 Å³
Starting moments: Σ|m| = 0.29 μB on 1 of 46 sites
SCF iter   1: F=-91329.901911 eV  dr2=5.88e1  M=0.169 μB ∫|m|=0.170 μB
SCF iter   2: F=-91349.816102 eV  dr2=2.28e1  M=0.209 μB ∫|m|=0.212 μB
SCF iter  11: F=-91360.065921 eV  dr2=2.44e-3  M=0.981 μB ∫|m|=1.058 μB
SCF iter  20: F=-91360.069578 eV  dr2=1.61e-7  M=1.000 μB ∫|m|=1.102 μB
SCF converged after 20 iterations
Magnetization: 0.9995 μB (204.9998 up, 204.0002 down)
Absolute magnetization: 1.1034 μB (∫|ρ↑−ρ↓|, with the PAW one-centre terms)
E sigma→0 (E₀):  -91360.069551 eV

Our DFT code, spin-polarised r²SCAN, polymorph S56, seeded moments: parallel (some lines and columns)
Crystal: 46 atoms, lattice volume = 1193.121 Å³
Starting moments: Σ|m| = 0.27 μB on 1 of 46 sites
SCF iter   1: F=-91331.589303 eV  dr2=5.63e1  M=0.067 μB ∫|m|=0.069 μB
SCF iter   2: F=-91350.855795 eV  dr2=2.07e1  M=0.054 μB ∫|m|=0.056 μB
SCF iter   9: F=-91359.981217 eV  dr2=4.12e-4  M=0.005 μB ∫|m|=0.006 μB
SCF iter  17: F=-91359.981306 eV  dr2=2.54e-9  M=-0.000 μB ∫|m|=0.000 μB
SCF converged after 17 iterations
Magnetization: -0.0001 μB (204.5000 up, 204.5000 down)
Absolute magnetization: 0.0001 μB (∫|ρ↑−ρ↓|, with the PAW one-centre terms)
E sigma→0 (E₀):  -91359.979997 eV

Our DFT code, spin-polarised r²SCAN, polymorph S56, seeded moments: opposed 1 (some lines and columns)
Crystal: 92 atoms, lattice volume = 2386.242 Å³
Starting moments: Σ|m| = 0.54 μB on 2 of 92 sites
SCF iter   1: F=-182662.055077 eV  dr2=1.14e2  M=0.000 μB ∫|m|=0.123 μB
SCF iter   2: F=-182701.845130 eV  dr2=4.12e1  M=0.000 μB ∫|m|=0.088 μB
SCF iter   9: F=-182719.962499 eV  dr2=4.40e-4  M=0.000 μB ∫|m|=0.007 μB
SCF iter  16: F=-182719.962613 eV  dr2=1.44e-8  M=0.000 μB ∫|m|=0.000 μB
SCF converged after 16 iterations
Magnetization: 0.0000 μB (409.0000 up, 409.0000 down)
Absolute magnetization: 0.0001 μB (∫|ρ↑−ρ↓|, with the PAW one-centre terms)
E sigma→0 (E₀):  -182719.959994 eV

Our DFT code, spin-polarised r²SCAN, polymorph S56, seeded moments: opposed 2 (some lines and columns)
Crystal: 92 atoms, lattice volume = 2386.242 Å³
Starting moments: Σ|m| = 0.54 μB on 2 of 92 sites
SCF iter   1: F=-182662.055288 eV  dr2=1.14e2  M=0.000 μB ∫|m|=0.123 μB
SCF iter   2: F=-182701.845257 eV  dr2=4.12e1  M=0.000 μB ∫|m|=0.088 μB
SCF iter   9: F=-182719.962499 eV  dr2=4.40e-4  M=0.000 μB ∫|m|=0.007 μB
SCF iter  16: F=-182719.962613 eV  dr2=1.44e-8  M=0.000 μB ∫|m|=0.000 μB
SCF converged after 16 iterations
Magnetization: 0.0000 μB (409.0000 up, 409.0000 down)
Absolute magnetization: 0.0001 μB (∫|ρ↑−ρ↓|, with the PAW one-centre terms)
E sigma→0 (E₀):  -182719.959994 eV

Fixed total moments in r²SCAN, polymorph S56
M (μB a cell)  E (eV)        above M = 0 (meV a cell)
1.15           -91359.71797  262.03
2.3            -91357.36128  2618.71
4.6            -91352.349    7631.00
9.2            -91339.73222  20247.77
18.4           -91308.76857  51211.42

Our DFT code, spin-polarised r²SCAN, polymorph S68, seeded moments: parallel (some lines and columns)
Crystal: 46 atoms, lattice volume = 1192.836 Å³
Starting moments: Σ|m| = 0.29 μB on 1 of 46 sites
SCF iter   1: F=-91331.965943 eV  dr2=5.58e1  M=0.099 μB ∫|m|=0.100 μB
SCF iter   2: F=-91350.939211 eV  dr2=2.06e1  M=0.095 μB ∫|m|=0.098 μB
SCF iter  10: F=-91359.960838 eV  dr2=8.44e-5  M=-0.008 μB ∫|m|=0.009 μB
SCF iter  19: F=-91359.960864 eV  dr2=1.19e-10  M=0.000 μB ∫|m|=0.000 μB
SCF converged after 19 iterations
Magnetization: 0.0001 μB (204.5001 up, 204.4999 down)
Absolute magnetization: 0.0002 μB (∫|ρ↑−ρ↓|, with the PAW one-centre terms)
E sigma→0 (E₀):  -91359.959482 eV

Our DFT code, spin-polarised r²SCAN, polymorph S68, seeded moments: opposed 1 (some lines and columns)
Crystal: 92 atoms, lattice volume = 2385.672 Å³
Starting moments: Σ|m| = 0.58 μB on 2 of 92 sites
SCF iter   1: F=-182662.839509 eV  dr2=1.13e2  M=0.000 μB ∫|m|=0.172 μB
SCF iter   2: F=-182702.007159 eV  dr2=4.09e1  M=0.000 μB ∫|m|=0.151 μB
SCF iter   8: F=-182719.921550 eV  dr2=2.94e-3  M=0.000 μB ∫|m|=0.033 μB
SCF iter  15: F=-182719.921728 eV  dr2=3.23e-8  M=0.000 μB ∫|m|=0.000 μB
SCF converged after 15 iterations
Magnetization: 0.0000 μB (409.0000 up, 409.0000 down)
Absolute magnetization: 0.0000 μB (∫|ρ↑−ρ↓|, with the PAW one-centre terms)
E sigma→0 (E₀):  -182719.918965 eV

Our DFT code, spin-polarised r²SCAN, polymorph S68, seeded moments: opposed 2 (some lines and columns)
Crystal: 92 atoms, lattice volume = 2385.672 Å³
Starting moments: Σ|m| = 0.58 μB on 2 of 92 sites
SCF iter   1: F=-182662.839277 eV  dr2=1.13e2  M=0.000 μB ∫|m|=0.172 μB
SCF iter   2: F=-182702.007164 eV  dr2=4.09e1  M=0.000 μB ∫|m|=0.151 μB
SCF iter   8: F=-182719.921579 eV  dr2=2.94e-3  M=0.000 μB ∫|m|=0.033 μB
SCF iter  15: F=-182719.921728 eV  dr2=3.25e-8  M=0.000 μB ∫|m|=0.000 μB
SCF converged after 15 iterations
Magnetization: 0.0000 μB (409.0000 up, 409.0000 down)
Absolute magnetization: 0.0000 μB (∫|ρ↑−ρ↓|, with the PAW one-centre terms)
E sigma→0 (E₀):  -182719.918965 eV

Fixed total moments in r²SCAN, polymorph S68
M (μB a cell)  E (eV)        above M = 0 (meV a cell)
1.15           -91359.71105  248.43
2.3            -91357.38441  2575.07
4.6            -91352.36895  7590.54
9.2            -91339.71031  20249.17
18.4           -91308.84345  51116.03

Our DFT code, spin-polarised r²SCAN, polymorph S91, seeded moments: parallel (some lines and columns)
Crystal: 46 atoms, lattice volume = 1199.629 Å³
Starting moments: Σ|m| = 0.3 μB on 1 of 46 sites
SCF iter   1: F=-91327.812234 eV  dr2=6.13e1  M=0.202 μB ∫|m|=0.202 μB
SCF iter   2: F=-91349.230493 eV  dr2=2.33e1  M=0.275 μB ∫|m|=0.277 μB
SCF iter  10: F=-91359.939937 eV  dr2=4.74e-3  M=0.997 μB ∫|m|=1.081 μB
SCF iter  19: F=-91359.945415 eV  dr2=9.17e-8  M=1.000 μB ∫|m|=1.102 μB
SCF converged after 19 iterations
Magnetization: 0.9998 μB (204.9999 up, 204.0001 down)
Absolute magnetization: 1.1044 μB (∫|ρ↑−ρ↓|, with the PAW one-centre terms)
E sigma→0 (E₀):  -91359.945402 eV
